# A search for the first reaction for F2-1: KEr3Te3Br18Cl4

Its self-consistent runs, the preliminary ones and those for corrections included. Energies and band edges depend on the cutoff and k-points, and different programs and functionals share no zero
| Program | Functional | Cutoff (eV) | Cell | Å³/atom | k-points | Energy (eV) | Pressure (GPa) | Largest force (eV/Å) |
| --- | --- | --- | --- | --- | --- | --- | --- | --- |
| VASP | r2scan+rvv10 (spin, 4f in the core) | 500 | Er2Br6 | 36.681 | 10 | −162.63798 |  | 0.2504 |
| VASP | r2scan+rvv10 (4f in the core) | 600 | Er2Br6 | 33.720 | 7 | −162.73035 | −0.065 | 0.0127 |
| VASP | r2scan+rvv10 (4f in the core) | 600 | Er2Br6 | 33.720 | 27 | −162.73119 | −0.051 | 0.0097 |
| VASP | r2scan+rvv10 (spin) | 500 | Te8Br32 | 38.588 | 3 | −635.62979 |  | 0.2356 |
| VASP | r2scan+rvv10 | 600 | Te8Br32 | 34.014 | 2 | −636.21921 | 0.035 | 0.0080 |
| VASP | r2scan+rvv10 | 600 | Te8Br32 | 34.014 | 8 | −636.24341 | 0.040 | 0.0111 |
| VASP | r2scan+rvv10 (spin) | 500 | K4Te2Br12 | 34.653 | 5 | −260.71910 |  | 0.0195 |
| VASP | r2scan+rvv10 | 600 | K4Te2Br12 | 33.232 | 4 | −260.75642 | 0.010 | 0.0034 |
| VASP | r2scan+rvv10 | 600 | K4Te2Br12 | 33.232 | 14 | −260.78204 | −0.003 | 0.0205 |
| VASP | r2scan+rvv10 (spin, 4f in the core) | 500 | K4Er8Cl28 | 27.837 | 3 | −567.49404 |  | 0.2102 |
| VASP | r2scan+rvv10 (4f in the core) | 600 | K4Er8Cl28 | 26.105 | 3 | −567.82445 | 0.020 | 0.0193 |
| VASP | r2scan+rvv10 (4f in the core) | 600 | K4Er8Cl28 | 26.105 | 11 | −567.82584 | 0.078 | 0.0174 |
| VASP | r2scan+rvv10 | 600 | O1H2 | 650.000 | 1 | −15.06426 | −0.002 | 0.0012 |
| VASP | r2scan+rvv10 (spin) | 500 | H24O12 | 7.553 | 6 | −189.25167 |  | 0.1471 |
| VASP | r2scan+rvv10 | 600 | H24O12 | 7.623 | 6 | −189.36404 | 0.038 | 0.0118 |
| VASP | r2scan+rvv10 | 600 | H24O12 | 7.623 | 16 | −189.36405 | −0.232 | 0.0119 |
| VASP | r2scan+rvv10 (spin) | 500 | H24O12 | 7.799 | 6 | −189.14530 |  | 0.1302 |
| VASP | r2scan+rvv10 | 600 | H24O12 | 7.701 | 6 | −189.29033 | 0.054 | 0.0072 |
| VASP | r2scan+rvv10 | 600 | H24O12 | 7.701 | 18 | −189.29000 | −0.189 | 0.0077 |
| VASP | r2scan+rvv10 (spin) | 500 | H8O4 | 6.227 | 12 | −63.04217 |  | 0.1829 |
| VASP | r2scan+rvv10 | 600 | H8O4 | 6.064 | 12 | −63.09340 | 0.126 | 0.0226 |
| VASP | r2scan+rvv10 | 600 | H8O4 | 6.064 | 40 | −63.09294 | −0.169 | 0.0225 |
| VASP | r2scan+rvv10 (spin, 4f in the core) | 500 | Er2H24Cl6O12 | 10.795 | 6 | −314.94416 |  | 0.5132 |
| VASP | r2scan+rvv10 (4f in the core) | 600 | Er2H24Cl6O12 | 10.537 | 5 | −315.15099 | 0.010 | 0.0388 |
| VASP | r2scan+rvv10 (4f in the core) | 600 | Er2H24Cl6O12 | 10.537 | 18 | −315.15142 | −0.088 | 0.0395 |
| VASP | r2scan+rvv10 (spin) | 500 | Te8Br32 | 38.497 | 3 | −635.52437 |  | 0.1751 |
| VASP | r2scan+rvv10 | 600 | Te8Br32 | 33.785 | 3 | −636.17163 | 0.033 | 0.0185 |
| VASP | r2scan+rvv10 | 600 | Te8Br32 | 33.849 | 3 | −636.17417 | −0.003 | 0.0066 |
| VASP | r2scan+rvv10 | 600 | Te8Br32 | 33.849 | 8 | −636.21230 | 0.003 | 0.0290 |
| VASP | r2scan+rvv10 (spin, 4f in the core) | 500 | Br2Cl4Er2 | 35.905 | 10 | −136.10781 |  | 0.0466 |
| VASP | r2scan+rvv10 (4f in the core) | 600 | Br2Cl4Er2 | 30.616 | 8 | −136.28918 | −0.021 | 0.0071 |
| VASP | r2scan+rvv10 (4f in the core) | 600 | Br2Cl4Er2 | 30.541 | 8 | −136.28921 | 0.001 | 0.0014 |
| VASP | r2scan+rvv10 (4f in the core) | 600 | Br2Cl4Er2 | 30.541 | 33 | −136.29337 | 0.042 | 0.0030 |
